# More states and competing phases in DFT: NaB4SbF16

DFT here is VASP in r²SCAN+rVV10.

NaB5Sb2F22, as DFT relaxed it:
P1; a 8.204, b 9.825, c 10.781, α 96.9, β 103.3, γ 105.9
Na 0.006 0.233 0.431
Na 0.531 0.746 0.942
B 0.997 0.782 0.064
B 0.027 0.248 0.747
B 0.732 0.923 0.492
B 0.022 0.182 0.119
B 0.462 0.077 0.940
B 0.485 0.287 0.560
B 0.553 0.733 0.252
B 0.239 0.436 0.979
B 0.518 0.678 0.620
B 0.957 0.574 0.445
Sb 0.764 0.444 0.899
Sb 0.573 0.324 0.238
Sb 0.266 0.947 0.403
Sb 0.081 0.817 0.749
F 0.616 0.313 0.498
F 0.590 0.540 0.904
F 0.031 0.465 0.445
F 0.058 0.849 0.197
F 0.551 0.359 0.692
F 0.580 0.883 0.533
F 0.439 0.810 0.257
F 0.933 0.627 0.062
F 0.521 0.188 0.880
F 0.711 0.802 0.382
F 0.877 0.923 0.585
F 0.706 0.409 0.124
F 0.751 0.046 0.444
F 0.750 0.234 0.290
F 0.023 0.147 0.821
F 0.771 0.517 0.378
F 0.340 0.323 0.499
F 0.087 0.263 0.238
F 0.485 0.128 0.075
F 0.363 0.085 0.303
F 0.614 0.620 0.562
F 0.857 0.159 0.056
F 0.860 0.824 0.000
F 0.082 0.032 0.405
F 0.540 0.971 0.929
F 0.087 0.226 0.641
F 0.134 0.807 0.008
F 0.089 0.393 0.022
F 0.879 0.291 0.721
F 0.429 0.132 0.563
F 0.031 0.682 0.387
F 0.178 0.392 0.833
F 0.354 0.362 0.022
F 0.212 0.899 0.632
F 0.313 0.582 0.004
F 0.637 0.756 0.158
F 0.489 0.593 0.261
F 0.274 0.015 0.885
F 0.591 0.753 0.740
F 0.254 0.721 0.798
F 0.965 0.631 0.576
F 0.872 0.582 0.804
F 0.121 0.116 0.074
F 0.350 0.652 0.565
Na has 7 F at 2.21–2.53 Å; B has 3 or 4 F at 1.31–1.60 Å; Sb has 3 or 4 F at 1.91–2.26 Å.

The relaxation of NaB5Sb2F22 on the coarser k-mesh, printed by the script:
step   energy/eV  volume/Å³  force/(eV/Å)  pressure/GPa  cycles
   1  -478.57005     833.22        0.7986         1.069      11
   2  -478.61167    816.659        0.8213         1.393      13
   3  -478.70012    803.652        0.3613          0.29      13
   4  -478.71195    799.846        0.2243        -0.273      12
   5  -478.72835    802.459        0.1277        -0.111      12
   6  -478.73345    803.599        0.1097        -0.028      13
   7   -478.7423     802.42        0.0789         0.011      14
   8   -478.7444    801.817         0.087        -0.097      12
   9  -478.74759    801.541        0.0859        -0.163      10
  10  -478.74821    800.581        0.0675        -0.045      12
  11  -478.75003    799.661        0.0526        -0.059      12
  12  -478.75074    798.951        0.0601        -0.083      12
  13  -478.75177    797.588        0.0369             0      13

VASP's OSZICAR for NaB5Sb2F22, on the final 3×3×3 k-mesh:
       N       E                     dE             d eps       ncg     rms          rms(c)
DAV:   1    -0.479127985907E+03   -0.47913E+03   -0.11205E+01 15330   0.254E+01    0.441E+00
DAV:   2    -0.478740995401E+03    0.38699E+00   -0.14991E+00 15540   0.133E+01    0.140E+00
DAV:   3    -0.478749770757E+03   -0.87754E-02   -0.30918E-01 15885   0.308E+00    0.951E-01
DAV:   4    -0.478751967212E+03   -0.21965E-02   -0.21983E-02 15645   0.120E+00    0.573E-01
DAV:   5    -0.478752878744E+03   -0.91153E-03   -0.87369E-03 15465   0.838E-01    0.157E-01
DAV:   6    -0.478752401293E+03    0.47745E-03   -0.18897E-03 15930   0.457E-01    0.592E-02
DAV:   7    -0.478752354911E+03    0.46382E-04   -0.25893E-04 14235   0.852E-02    0.343E-02
DAV:   8    -0.478752304303E+03    0.50608E-04   -0.33795E-05  7425   0.669E-02    0.832E-03
DAV:   9    -0.478752294076E+03    0.10227E-04   -0.16265E-05  6780   0.551E-02
   1 F= -.47875229E+03 E0= -.47875229E+03  d E =-.372317E-35

NaSb3F10, as DFT relaxed it:
P63; a 8.161, b 8.161, c 7.410, α 90.0, β 90.0, γ 120.0
Na 2b 0.333 0.667 0.168
Sb 6c 0.881 0.220 0.245
F 2b 0.667 0.333 0.234
F 6c 0.036 0.496 0.286
F 6c 0.799 0.605 0.498
F 6c 0.888 0.776 0.840
Na has 6 F at 2.28–2.30 Å; Sb has 3 F at 1.95–2.01 Å.

The relaxation of NaSb3F10 on the coarser k-mesh, printed by the script:
step   energy/eV  volume/Å³  force/(eV/Å)  pressure/GPa  cycles
   1  -287.61049    449.216        0.1154        -1.423      12
   2   -287.6612    440.276        0.0981         -1.02      12
   3  -287.69406    431.294        0.0556        -0.456      12
   4  -287.69923    425.989        0.0082         0.063      12
   5  -287.70001    427.462        0.0142        -0.018      13

VASP's OSZICAR for NaSb3F10, on the final 3×4×4 k-mesh:
       N       E                     dE             d eps       ncg     rms          rms(c)
DAV:   1    -0.287659347172E+03   -0.28766E+03   -0.52873E+00  4536   0.308E+01    0.192E+00
DAV:   2    -0.287692292944E+03   -0.32946E-01   -0.61652E-01  4872   0.918E+00    0.116E+00
DAV:   3    -0.287700602017E+03   -0.83091E-02   -0.13609E-01  4968   0.490E+00    0.507E-01
DAV:   4    -0.287700890270E+03   -0.28825E-03   -0.16764E-02  4864   0.171E+00    0.501E-01
DAV:   5    -0.287700668775E+03    0.22149E-03   -0.19727E-03  4888   0.414E-01    0.330E-01
DAV:   6    -0.287700198664E+03    0.47011E-03   -0.17441E-03  4968   0.818E-01    0.850E-02
DAV:   7    -0.287700156651E+03    0.42013E-04   -0.28199E-04  4688   0.126E-01    0.188E-02
DAV:   8    -0.287700132589E+03    0.24062E-04   -0.59937E-06  2088   0.879E-02    0.781E-03
DAV:   9    -0.287700123763E+03    0.88267E-05   -0.22251E-05  2160   0.458E-02    0.230E-03
DAV:  10    -0.287700127102E+03   -0.33392E-05   -0.51982E-06  1872   0.648E-02
   1 F= -.28770013E+03 E0= -.28770013E+03  d E =-.301300E-25

NaSb4F13, as DFT relaxed it:
I-4; a 9.448, b 9.448, c 5.871, α 90.0, β 90.0, γ 90.0
Na 2b 0.000 0.000 0.500
Sb 8g 0.033 0.708 0.000
F 8g 0.720 0.406 0.741
F 8g 0.355 0.565 0.310
F 2d 0.000 0.500 0.750
F 8g 0.091 0.632 0.400
Na has 8 F at 2.36–2.73 Å; Sb has 3 F at 1.97–2.01 Å.

The relaxation of NaSb4F13 on the coarser k-mesh, printed by the script:
step   energy/eV  volume/Å³  force/(eV/Å)  pressure/GPa  cycles
   1  -187.51671     270.91        0.0822        -1.035      12
   2  -187.53614    265.526        0.0623         -0.34      14
   3  -187.54099    263.368        0.0055        -0.135      12
   4  -187.54085    261.139        0.0136          0.16      11
   5  -187.54141    262.016        0.0045         0.068      13

VASP's OSZICAR for NaSb4F13, on the final 5×4×4 k-mesh:
       N       E                     dE             d eps       ncg     rms          rms(c)
DAV:   1    -0.187559459826E+03   -0.18756E+03   -0.33099E+00 14024   0.293E+01    0.192E+00
DAV:   2    -0.187536305427E+03    0.23154E-01   -0.48400E-01 15768   0.115E+01    0.878E-01
DAV:   3    -0.187540917816E+03   -0.46124E-02   -0.90741E-02 15808   0.412E+00    0.638E-01
DAV:   4    -0.187541311351E+03   -0.39353E-03   -0.88125E-03 15688   0.160E+00    0.505E-01
DAV:   5    -0.187541942605E+03   -0.63125E-03   -0.28570E-03 14264   0.136E+00    0.153E-01
DAV:   6    -0.187541426044E+03    0.51656E-03   -0.16285E-03 15808   0.101E+00    0.436E-02
DAV:   7    -0.187541429948E+03   -0.39037E-05   -0.23132E-04 15168   0.121E-01    0.238E-02
DAV:   8    -0.187541412530E+03    0.17417E-04   -0.40817E-06  6688   0.485E-02    0.185E-02
DAV:   9    -0.187541375124E+03    0.37407E-04   -0.66433E-06  6216   0.555E-02    0.630E-03
DAV:  10    -0.187541376498E+03   -0.13748E-05   -0.35560E-06  5776   0.510E-02
   1 F= -.18754138E+03 E0= -.18754138E+03  d E =-.159761E-12

NaSbF6, as DFT relaxed it:
R-3; a 5.107, b 5.107, c 14.848, α 90.0, β 90.0, γ 120.0
Na 3b 0.333 0.667 0.167
Sb 3a 0.000 0.000 0.000
F 18f 0.365 0.031 0.259
Na has 6 F at 2.25 Å; Sb has 6 F at 1.90 Å.

The relaxation of NaSbF6 on the coarser k-mesh, printed by the script:
step  energy/eV  volume/Å³  force/(eV/Å)  pressure/GPa  cycles
   1   -67.4113    118.703        0.0664        -1.129      12
   2  -67.41929    116.342        0.0665        -1.068      11
   3  -67.42849    110.336        0.0198          0.06      11
   4  -67.42967    112.194         0.019         0.143      13
   5  -67.42991    112.171        0.0037        -0.067      13
   6   -67.4298     111.42        0.0162        -0.093      11
   7  -67.43002    111.795         0.001        -0.034      12

VASP's OSZICAR for NaSbF6, on the final 6×6×5 k-mesh:
       N       E                     dE             d eps       ncg     rms          rms(c)
DAV:   1    -0.674439532482E+02   -0.67444E+02   -0.15722E+00 10320   0.345E+01    0.155E+00
DAV:   2    -0.674320010430E+02    0.11952E-01   -0.12261E-01 13240   0.740E+00    0.967E-01
DAV:   3    -0.674296246220E+02    0.23764E-02   -0.30572E-02 14744   0.580E+00    0.422E-01
DAV:   4    -0.674300973568E+02   -0.47273E-03   -0.55002E-03 15144   0.985E-01    0.403E-01
DAV:   5    -0.674300667776E+02    0.30579E-04   -0.77346E-05 13448   0.122E-01    0.212E-01
DAV:   6    -0.674300074191E+02    0.59359E-04   -0.10689E-04 12216   0.405E-01    0.509E-02
DAV:   7    -0.674300066432E+02    0.77590E-06   -0.22817E-05  9768   0.393E-02
   1 F= -.67430007E+02 E0= -.67430007E+02  d E =-.100422E-36

Sb, as DFT relaxed it:
R-3m; a 4.335, b 4.335, c 11.390, α 90.0, β 90.0, γ 120.0
Sb 6c 0.000 0.000 0.733
Sb has 6 neighbours at 2.92–3.39 Å.

The relaxation of Sb on the coarser k-mesh, printed by the script:
step  energy/eV  volume/Å³  force/(eV/Å)  pressure/GPa  cycles
   1  -50.66939     62.534        0.0148        -0.148      10
   2  -50.66781      61.29        0.0093         0.607       9
   3  -50.66974     62.091        0.0198         0.028      12
   4  -50.65964     62.091         0.086        -0.042      10
   5  -50.65835     60.854        0.0974         0.698       9
   6  -50.66031     61.625        0.0182         0.096      10
   7  -50.66063     61.627        0.0001         0.216       9
   8  -50.66037     61.971        0.0112        -0.228      13
   9  -50.66061     61.793        0.0006        -0.081      10

VASP's OSZICAR for Sb, on the final 9×11×9 k-mesh:
       N       E                     dE             d eps       ncg     rms          rms(c)
DAV:   1    -0.506499472018E+02   -0.50650E+02   -0.65481E-01 42592   0.145E+01    0.455E-01
DAV:   2    -0.506576965767E+02   -0.77494E-02   -0.40275E-02 48028   0.234E+00    0.373E-01
DAV:   3    -0.506608784065E+02   -0.31818E-02   -0.51108E-03 41968   0.764E-01    0.611E-02
DAV:   4    -0.506609695482E+02   -0.91142E-04   -0.60914E-04 47404   0.322E-01    0.391E-02
DAV:   5    -0.506609647141E+02    0.48341E-05   -0.87522E-05 46528   0.212E-01    0.782E-03
DAV:   6    -0.506609698144E+02   -0.51003E-05   -0.42293E-06 26932   0.511E-02    0.580E-03
DAV:   7    -0.506609672386E+02    0.25759E-05   -0.16334E-06 25792   0.244E-02    0.179E-03
DAV:   8    -0.506609681862E+02   -0.94761E-06   -0.28964E-07 19812   0.286E-02    0.774E-04
DAV:   9    -0.506609680963E+02    0.89950E-07   -0.18806E-07 18836   0.111E-02
   1 F= -.50660968E+02 E0= -.50660613E+02  d E =-.710955E-03
